# Optical properties: Ba5VSe4N2, polymorph S4

The nominal charges in Ba5VSe4N2 are Ba +2, V +4, Se -2 and N -3.

Optical properties of Ba5VSe4N2 in polymorph S4
Structure: S4 (C2), 48 atoms
Spins: parallel, the lowest order found in this cell; U − J: V 1.8 eV, as calculated in VASP for this composition, chosen within the range tried to match HSE06's moment
Method: independent electrons in r²SCAN+rVV10+U, shifted by 0.53 eV to HSE06's gap
Left out: excitons, local fields (not in the ±; a field response has them), transitions that need a phonon, spin–orbit coupling in the spectrum, bands over 15 eV up, transitions within an open shell
Not converged: absorption just above the edge, and so its onset and a film's efficiency
Not converged with the k-mesh: the permittivity and index
Not converged with the k-mesh: the birefringence


VASP, diagonal of the static dielectric tensor before the shift (principal values and birefringence use the whole tensor)
     E(ev)        X           Y           Z
    0.000000    6.198031    6.196970    5.846789

VASP, HSE06's levels at the band edges (eV)
 spin component 1
 k-point     2 :       0.5000    0.0000    0.0000
  band No.  band energies     occupation
    195       4.2809      1.00000
    196       4.2817      1.00000
    197       5.9688      0.00000
    198       6.0005      0.00000
 spin component 2
 k-point     1 :       0.0000    0.0000    0.0000
  band No.  band energies     occupation
    191       2.6918      1.00000
    192       2.6933      1.00000
    193       5.4266      0.00000
    194       5.4837      0.00000

Direct transitions in r²SCAN+rVV10+U, with oscillator strengths f along x, y, z
lowest: 0.743 eV at Γ in spin 1, (V d 80% and Se p 11%) → (Ba d 58% and V d 24%), f = 0.0946, 0.0557, 0.1322

First and highest prominent peaks of the mean ε₂ below 11 eV
2.26 eV: 1.98, V d → V d 44% and V d → N p 16%
6.78 eV: 7.28, Se p → Ba d 25% and Se p → V d 14%

Gap within each spin, in r²SCAN+U and in HSE06, both at 500 eV on a 2×2×1 mesh plus the band edges' points, with no rVV10 (eV)
spin 1: 0.69, 1.16
spin 2: 2.03, 2.58

Highest prominent peak of the loss function below 16 eV
12.2 eV: 1.39

Colour of daylight after 10 µm (CIELAB)
after the shift: L* 0, a* 0, b* 0
with no shift: L* 0, a* 0, b* 0

Values (± is the change between k-meshes, and at least the last digit; the spectrum's two meshes share their count along a₃)
Gap in r²SCAN+rVV10+U (eV): 0.62
Gap in HSE06 (eV): 1.14 ± 0.37
Least direct gap after the shift (eV): 1.27 ± 0.37
Gap in HSE06 with r²SCAN+U's spin–orbit change (eV): 1.14 ± 0.37
Mean electronic permittivity after the shift: 5.52 ± 0.31
Most that the missing bands could add to it, by the sum rule: 0.24
Mean permittivity with no shift: 6.08
Mean index at 1064 nm: 2.462 ± 0.118
Birefringence at 1064 nm without local fields: 0.149 ± 0.051
Energy at which absorption first reaches 1 per µm (eV): 1.35 ± 0.36
Absorption 0.5 eV above the least direct gap (1/µm): 2.4 ± 0.7
Ideal solar efficiency of a 500 nm film (%): 26.2 ± 2.1
Solar limit of a perfect absorber with the same gap (%): 33.5 ± 1.5

Wall time and hardware
r²SCAN+rVV10+U, self-consistent (for the spectrum), in VASP at 600 eV, 48 atoms of S4 (C2), 4 k-points, 240 bands: 654 s on 60 CPU cores (AMD EPYC)
r²SCAN+rVV10+U, dielectric function at the held density (for the spectrum), in VASP at 600 eV, 48 atoms of S4 (C2), 4 k-points, 600 bands: 396 s on 60 CPU cores (AMD EPYC)
r²SCAN+rVV10+U, dielectric function at the held density (for the spectrum), in VASP at 600 eV, 48 atoms of S4 (C2), 6 k-points, 600 bands: 577 s on 60 CPU cores (AMD EPYC)
r²SCAN+rVV10+U, dipoles at single k-points at the held density (for the spectrum), in VASP at 600 eV, 48 atoms of S4 (C2), 3 k-points, 300 bands: 561 s on 60 CPU cores (AMD EPYC)
r²SCAN+U, self-consistent (for HSE06's gap), in VASP at 500 eV, 48 atoms of S4 (C2), 3 k-points, 240 bands: 469 s on 30 CPU cores (AMD EPYC)
r²SCAN+U, continued with the band edges' points (for HSE06's gap), in VASP at 500 eV, 48 atoms of S4 (C2), 3 k-points, 240 bands: 190 s on 30 CPU cores (AMD EPYC)
HSE06, self-consistent from converged r²SCAN+U orbitals (for HSE06's gap), in VASP at 500 eV, 48 atoms of S4 (C2), 3 k-points, 240 bands: 1390 s on 30 CPU cores (AMD EPYC)
r²SCAN+U, self-consistent (for the error bar of HSE06's gap), in VASP at 500 eV, 48 atoms of S4 (C2), 1 k-point, 240 bands: 383 s on 16 CPU cores (AMD EPYC)
r²SCAN+U, continued with the band edges' points (for the error bar of HSE06's gap), in VASP at 500 eV, 48 atoms of S4 (C2), 2 k-points, 240 bands: 332 s on 16 CPU cores (AMD EPYC)
HSE06, self-consistent from converged r²SCAN+U orbitals (for the error bar of HSE06's gap), in VASP at 500 eV, 48 atoms of S4 (C2), 2 k-points, 240 bands: 789 s on 16 CPU cores (AMD EPYC)
r²SCAN+U, self-consistent (for the spin–orbit change), in VASP at 500 eV, 48 atoms of S4 (C2), 3 k-points, 240 bands: 213 s on 60 CPU cores (AMD EPYC)
r²SCAN+U, continued with the band edges' points (for the spin–orbit change), in VASP at 500 eV, 48 atoms of S4 (C2), 3 k-points, 240 bands: 106 s on 60 CPU cores (AMD EPYC)
Rough PBE+U steps, only to start the orbitals of spinors (for the spin–orbit change), in VASP at 500 eV, 48 atoms of S4 (C2), 4 k-points, 480 bands: 394 s on 60 CPU cores (AMD EPYC)
r²SCAN+U with spin–orbit coupling, self-consistent (for the spin–orbit change), in VASP at 500 eV, 48 atoms of S4 (C2), 4 k-points, 480 bands: 1683 s on 60 CPU cores (AMD EPYC)
r²SCAN+U with spin–orbit coupling, continued with the band edges' points (for the spin–orbit change), in VASP at 500 eV, 48 atoms of S4 (C2), 4 k-points, 480 bands: 395 s on 60 CPU cores (AMD EPYC)

Further known sources of error: the limited number of empty bands.
